# Local structure and the atoms' vibrations: Cs8Na8LiGaCuAgCl20, polymorph S227

The nominal charges in Cs8Na8LiGaCuAgCl20 are Cs +1, Na +1, Li +1, Ga +1, Cu +1, Ag +1 and Cl -1.

Local structure and the atoms' vibrations of polymorph S227: near contacts, from the learned potential's harmonic phonons
| Pair | Contacts in the primitive cell | Mean length (Å) | Static variance (Å²) | Thermal σ² at 20 K (Å²) | At 300 K | Range of lengths (Å) | Range of σ² at 300 K |
| --- | --- | --- | --- | --- | --- | --- | --- |
| Li–Cl from 2.32 Å | 3 | 2.359 | 0.0027 | 0.0090 | 0.0163 | 2.317 to 2.432 | 0.0130 to 0.0220 |
| Li–Cl from 2.73 Å | 1 | 2.726 | 0.0000 | 0.0232 | 0.0999 | 2.726 to 2.726 | 0.0999 to 0.0999 |
| Cs–Li from 4.04 Å | 2 | 4.096 | 0.0027 | 0.0127 | 0.0427 | 4.044 to 4.148 | 0.0391 to 0.0462 |
| Cs–Li from 4.58 Å | 2 | 4.613 | 0.0012 | 0.0147 | 0.0552 | 4.579 to 4.647 | 0.0548 to 0.0557 |
| Na–Cl | 44 | 2.792 | 0.0053 | 0.0076 | 0.0235 | 2.684 to 2.988 | 0.0154 to 0.0515 |
| Cu–Cl | 3 | 2.294 | 0.0044 | 0.0036 | 0.0095 | 2.236 to 2.386 | 0.0057 to 0.0156 |
| Ga–Cl from 2.65 Å | 2 | 2.658 | 0.0001 | 0.0053 | 0.0193 | 2.647 to 2.669 | 0.0190 to 0.0195 |
| Ga–Cl from 2.90 Å | 2 | 2.917 | 0.0003 | 0.0072 | 0.0373 | 2.900 to 2.933 | 0.0365 to 0.0381 |
| Ga–Cl from 3.37 Å | 1 | 3.373 | 0.0000 | 0.0065 | 0.0291 | 3.373 to 3.373 | 0.0291 to 0.0291 |
| Ag–Cl | 5 | 2.740 | 0.0101 | 0.0057 | 0.0276 | 2.574 to 2.824 | 0.0115 to 0.0443 |
| Cs–Cl | 64 | 3.500 | 0.0098 | 0.0058 | 0.0277 | 3.346 to 3.860 | 0.0169 to 0.0533 |
| Cs–Cu | 4 | 4.089 | 0.0069 | 0.0054 | 0.0345 | 4.005 to 4.201 | 0.0333 to 0.0359 |
| Cs–Ga from 4.02 Å | 2 | 4.050 | 0.0008 | 0.0054 | 0.0344 | 4.023 to 4.078 | 0.0333 to 0.0356 |
| Cs–Ga from 4.60 Å | 2 | 4.612 | 0.0001 | 0.0050 | 0.0306 | 4.603 to 4.621 | 0.0300 to 0.0313 |
| Cs–Cs | 16 | 4.116 | 0.0054 | 0.0042 | 0.0285 | 3.998 to 4.232 | 0.0263 to 0.0328 |

The atoms' vibrations in S227, where β is the reduced partition function ratio for a nominal isotope one unit heavier than the element's mean mass
| Element | Kinetic energy at 300 K (meV) | Mean force constant (N/m) | 1000 ln β per mass unit at 300 K | At 600 K |
| --- | --- | --- | --- | --- |
| Li | 45.41 | 38 | 32.32 | 8.37 |
| Na | 40.67 | 35 | 3.06 | 0.77 |
| Cl | 40.23 | 41 | 1.54 | 0.39 |
| Cu | 40.02 | 64 | 0.74 | 0.19 |
| Ga | 39.52 | 41 | 0.41 | 0.10 |
| Ag | 39.16 | 33 | 0.14 | 0.03 |
| Cs | 39.10 | 34 | 0.09 | 0.02 |

Limits and warnings
The motion is harmonic, so the peaks are symmetric. These values have no error bar of their own.
In S227 46% of the rms force at 300 K isn't harmonic, so its values at that temperature and above are rough.
No separate long-range electric term is added to the phonons, so the splitting of longitudinal from transverse optical modes is missing at Γ and rough near it.

Wall time and hardware
The phonons, the pair distributions and the neutron spectra together, in the learned potential, for S227 (40 atoms in the cell): 37 s on one H100 and 20 CPU cores, both shared with up to five other calculations.
